# Phonons of F1-1 in DFT: YScAl16Hg2O28

Calculated with VASP (r²SCAN+rVV10) and phonopy.

## The displacements

| Run | Atom | Displacement (Å) | Energy above the undisplaced cell (meV) | Restoring force over displacement (eV/Å²) | Electronic steps |
| --- | --- | --- | --- | --- | --- |
| 1 | O 1 | −0.0130 0.0152 0.0000 | 5.11 | 25.390 | 12 |
| 2 | O 1 | −0.0003 −0.0036 −0.0197 | 2.85 | 15.564 | 12 |
| 3 | O 1 | −0.0149 −0.0133 −0.0000 | 4.04 | 20.305 | 12 |
| 4 | O 3 | −0.0130 0.0152 0.0000 | 1.97 | 10.974 | 12 |
| 5 | O 3 | −0.0003 −0.0036 −0.0197 | 5.15 | 25.379 | 12 |
| 6 | O 3 | −0.0149 −0.0133 −0.0000 | 2.18 | 7.889 | 12 |
| 7 | O 5 | −0.0130 0.0152 0.0000 | 4.16 | 20.589 | 12 |
| 8 | O 5 | −0.0003 −0.0036 −0.0197 | 3.72 | 19.869 | 12 |
| 9 | O 5 | −0.0149 −0.0133 −0.0000 | 3.71 | 18.956 | 12 |
| 10 | O 7 | −0.0130 0.0152 0.0000 | 2.84 | 13.623 | 12 |
| 11 | O 7 | −0.0003 −0.0036 −0.0197 | 2.63 | 12.219 | 12 |
| 12 | O 7 | −0.0149 −0.0133 −0.0000 | 3.81 | 17.674 | 12 |
| 13 | O 9 | −0.0130 0.0152 0.0000 | 3.42 | 18.108 | 12 |
| 14 | O 9 | −0.0003 −0.0036 −0.0197 | 3.65 | 18.973 | 12 |
| 15 | O 9 | −0.0149 −0.0133 −0.0000 | 4.94 | 25.752 | 12 |
| 16 | O 11 | −0.0130 0.0152 0.0000 | 3.59 | 19.024 | 12 |
| 17 | O 11 | −0.0003 −0.0036 −0.0197 | 3.37 | 15.707 | 12 |
| 18 | O 11 | −0.0149 −0.0133 −0.0000 | 3.94 | 18.888 | 12 |
| 19 | O 13 | −0.0130 0.0152 0.0000 | 2.87 | 13.196 | 12 |
| 20 | O 13 | −0.0003 −0.0036 −0.0197 | 2.85 | 14.900 | 12 |
| 21 | O 13 | −0.0149 −0.0133 −0.0000 | 3.67 | 17.644 | 12 |
| 22 | O 15 | −0.0130 0.0152 0.0000 | 5.70 | 26.692 | 12 |
| 23 | O 15 | −0.0003 −0.0036 −0.0197 | 4.03 | 22.212 | 12 |
| 24 | O 15 | −0.0149 −0.0133 −0.0000 | 4.10 | 21.315 | 12 |
| 25 | O 17 | −0.0130 0.0152 0.0000 | 4.24 | 21.296 | 12 |
| 26 | O 17 | −0.0003 −0.0036 −0.0197 | 3.36 | 15.672 | 12 |
| 27 | O 17 | −0.0149 −0.0133 −0.0000 | 5.23 | 25.337 | 12 |
| 28 | O 19 | −0.0130 0.0152 0.0000 | 2.53 | 13.900 | 12 |
| 29 | O 19 | −0.0003 −0.0036 −0.0197 | 2.72 | 14.228 | 12 |
| 30 | O 19 | −0.0149 −0.0133 −0.0000 | 2.86 | 14.965 | 12 |
| 31 | O 21 | −0.0130 0.0152 0.0000 | 4.03 | 14.276 | 12 |
| 32 | O 21 | −0.0003 −0.0036 −0.0197 | 3.96 | 16.780 | 12 |
| 33 | O 21 | −0.0149 −0.0133 −0.0000 | 2.51 | 8.034 | 12 |
| 34 | O 23 | −0.0130 0.0152 0.0000 | 2.69 | 13.450 | 12 |
| 35 | O 23 | −0.0003 −0.0036 −0.0197 | 2.96 | 14.543 | 12 |
| 36 | O 23 | −0.0149 −0.0133 −0.0000 | 2.35 | 13.126 | 12 |
| 37 | O 25 | −0.0130 0.0152 0.0000 | 4.01 | 19.960 | 12 |
| 38 | O 25 | −0.0003 −0.0036 −0.0197 | 3.45 | 17.906 | 12 |
| 39 | O 25 | −0.0149 −0.0133 −0.0000 | 3.50 | 18.137 | 12 |
| 40 | O 27 | −0.0130 0.0152 0.0000 | 2.78 | 14.210 | 12 |
| 41 | O 27 | −0.0003 −0.0036 −0.0197 | 3.22 | 17.564 | 12 |
| 42 | O 27 | −0.0149 −0.0133 −0.0000 | 4.16 | 20.072 | 12 |
| 43 | O 29 | −0.0130 0.0152 0.0000 | 4.91 | 24.311 | 12 |
| 44 | O 29 | −0.0003 −0.0036 −0.0197 | 2.31 | 11.304 | 12 |
| 45 | O 29 | −0.0149 −0.0133 −0.0000 | 4.20 | 21.203 | 12 |
| 46 | O 31 | −0.0130 0.0152 0.0000 | 1.96 | 7.200 | 12 |
| 47 | O 31 | −0.0003 −0.0036 −0.0197 | 4.78 | 25.027 | 12 |
| 48 | O 31 | −0.0149 −0.0133 −0.0000 | 0.16 | 8.713 | 12 |
| 49 | O 33 | −0.0130 0.0152 0.0000 | 2.51 | 13.389 | 12 |
| 50 | O 33 | −0.0003 −0.0036 −0.0197 | 3.76 | 18.627 | 12 |
| 51 | O 33 | −0.0149 −0.0133 −0.0000 | 3.72 | 18.603 | 12 |
| 52 | O 35 | −0.0130 0.0152 0.0000 | 4.82 | 24.742 | 12 |
| 53 | O 35 | −0.0003 −0.0036 −0.0197 | 4.22 | 21.373 | 12 |
| 54 | O 35 | −0.0149 −0.0133 −0.0000 | 4.97 | 24.166 | 12 |
| 55 | O 37 | −0.0130 0.0152 0.0000 | 6.26 | 31.426 | 12 |
| 56 | O 37 | −0.0003 −0.0036 −0.0197 | 2.61 | 13.240 | 12 |
| 57 | O 37 | −0.0149 −0.0133 −0.0000 | 4.82 | 23.847 | 12 |
| 58 | O 39 | −0.0130 0.0152 0.0000 | 4.16 | 19.943 | 12 |
| 59 | O 39 | −0.0003 −0.0036 −0.0197 | 4.14 | 19.722 | 12 |
| 60 | O 39 | −0.0149 −0.0133 −0.0000 | 3.38 | 16.636 | 12 |
| 61 | O 41 | −0.0130 0.0152 0.0000 | 3.52 | 17.456 | 12 |
| 62 | O 41 | −0.0003 −0.0036 −0.0197 | 3.86 | 18.684 | 12 |
| 63 | O 41 | −0.0149 −0.0133 −0.0000 | 3.60 | 17.693 | 12 |
| 64 | O 43 | −0.0130 0.0152 0.0000 | 4.64 | 23.333 | 12 |
| 65 | O 43 | −0.0003 −0.0036 −0.0197 | 3.06 | 16.145 | 12 |
| 66 | O 43 | −0.0149 −0.0133 −0.0000 | 4.42 | 22.249 | 12 |
| 67 | O 45 | −0.0130 0.0152 0.0000 | 2.67 | 13.401 | 12 |
| 68 | O 45 | −0.0003 −0.0036 −0.0197 | 7.03 | 23.709 | 12 |
| 69 | O 45 | −0.0149 −0.0133 −0.0000 | 1.71 | 5.717 | 12 |
| 70 | O 47 | −0.0130 0.0152 0.0000 | 3.91 | 18.046 | 12 |
| 71 | O 47 | −0.0003 −0.0036 −0.0197 | 3.37 | 18.806 | 12 |
| 72 | O 47 | −0.0149 −0.0133 −0.0000 | 3.26 | 16.230 | 12 |
| 73 | O 49 | −0.0130 0.0152 0.0000 | 3.59 | 17.707 | 12 |
| 74 | O 49 | −0.0003 −0.0036 −0.0197 | 2.59 | 12.332 | 12 |
| 75 | O 49 | −0.0149 −0.0133 −0.0000 | 4.93 | 24.700 | 12 |
| 76 | O 51 | −0.0130 0.0152 0.0000 | 4.36 | 21.286 | 12 |
| 77 | O 51 | −0.0003 −0.0036 −0.0197 | 2.25 | 9.906 | 12 |
| 78 | O 51 | −0.0149 −0.0133 −0.0000 | 5.54 | 27.510 | 12 |
| 79 | O 53 | −0.0130 0.0152 0.0000 | 5.11 | 24.978 | 12 |
| 80 | O 53 | −0.0003 −0.0036 −0.0197 | 3.08 | 16.742 | 12 |
| 81 | O 53 | −0.0149 −0.0133 −0.0000 | 4.22 | 21.081 | 12 |
| 82 | O 55 | −0.0130 0.0152 0.0000 | 5.09 | 25.351 | 12 |
| 83 | O 55 | −0.0003 −0.0036 −0.0197 | 3.11 | 13.286 | 12 |
| 84 | O 55 | −0.0149 −0.0133 −0.0000 | 3.35 | 18.843 | 12 |
| 85 | Al 57 | −0.0130 0.0152 0.0000 | 4.88 | 23.832 | 12 |
| 86 | Al 57 | −0.0003 −0.0036 −0.0197 | 5.68 | 29.253 | 12 |
| 87 | Al 57 | −0.0149 −0.0133 −0.0000 | 6.22 | 31.089 | 12 |
| 88 | Al 59 | −0.0130 0.0152 0.0000 | 3.77 | 19.036 | 12 |
| 89 | Al 59 | −0.0003 −0.0036 −0.0197 | 3.33 | 16.231 | 12 |
| 90 | Al 59 | −0.0149 −0.0133 −0.0000 | 5.22 | 25.199 | 12 |
| 91 | Al 61 | −0.0130 0.0152 0.0000 | 5.06 | 25.709 | 12 |
| 92 | Al 61 | −0.0003 −0.0036 −0.0197 | 3.85 | 18.625 | 12 |
| 93 | Al 61 | −0.0149 −0.0133 −0.0000 | 4.41 | 22.978 | 12 |
| 94 | Al 63 | −0.0130 0.0152 0.0000 | 5.10 | 25.159 | 12 |
| 95 | Al 63 | −0.0003 −0.0036 −0.0197 | 3.76 | 18.277 | 12 |
| 96 | Al 63 | −0.0149 −0.0133 −0.0000 | 5.28 | 26.738 | 12 |
| 97 | Al 65 | −0.0130 0.0152 0.0000 | 4.81 | 23.590 | 12 |
| 98 | Al 65 | −0.0003 −0.0036 −0.0197 | 3.86 | 19.173 | 12 |
| 99 | Al 65 | −0.0149 −0.0133 −0.0000 | 4.87 | 24.046 | 12 |
| 100 | Al 67 | −0.0130 0.0152 0.0000 | 4.01 | 20.685 | 12 |
| 101 | Al 67 | −0.0003 −0.0036 −0.0197 | 3.95 | 19.209 | 12 |
| 102 | Al 67 | −0.0149 −0.0133 −0.0000 | 4.26 | 20.918 | 12 |
| 103 | Al 69 | −0.0130 0.0152 0.0000 | 5.29 | 25.583 | 12 |
| 104 | Al 69 | −0.0003 −0.0036 −0.0197 | 4.42 | 21.311 | 12 |
| 105 | Al 69 | −0.0149 −0.0133 −0.0000 | 4.96 | 24.531 | 12 |
| 106 | Al 71 | −0.0130 0.0152 0.0000 | 4.10 | 20.149 | 12 |
| 107 | Al 71 | −0.0003 −0.0036 −0.0197 | 3.04 | 15.109 | 12 |
| 108 | Al 71 | −0.0149 −0.0133 −0.0000 | 4.81 | 24.460 | 12 |
| 109 | Al 73 | −0.0130 0.0152 0.0000 | 5.13 | 24.998 | 12 |
| 110 | Al 73 | −0.0003 −0.0036 −0.0197 | 4.18 | 21.056 | 12 |
| 111 | Al 73 | −0.0149 −0.0133 −0.0000 | 4.74 | 24.200 | 12 |
| 112 | Al 75 | −0.0130 0.0152 0.0000 | 5.96 | 30.047 | 12 |
| 113 | Al 75 | −0.0003 −0.0036 −0.0197 | 4.95 | 26.980 | 12 |
| 114 | Al 75 | −0.0149 −0.0133 −0.0000 | 5.43 | 26.594 | 12 |
| 115 | Al 77 | −0.0130 0.0152 0.0000 | 5.70 | 28.460 | 12 |
| 116 | Al 77 | −0.0003 −0.0036 −0.0197 | 5.45 | 25.447 | 12 |
| 117 | Al 77 | −0.0149 −0.0133 −0.0000 | 5.76 | 28.875 | 12 |
| 118 | Al 79 | −0.0130 0.0152 0.0000 | 4.23 | 21.819 | 12 |
| 119 | Al 79 | −0.0003 −0.0036 −0.0197 | 3.49 | 17.709 | 12 |
| 120 | Al 79 | −0.0149 −0.0133 −0.0000 | 5.09 | 26.189 | 12 |
| 121 | Al 81 | −0.0130 0.0152 0.0000 | 6.59 | 33.781 | 12 |
| 122 | Al 81 | −0.0003 −0.0036 −0.0197 | 5.63 | 31.459 | 12 |
| 123 | Al 81 | −0.0149 −0.0133 −0.0000 | 5.25 | 25.685 | 12 |
| 124 | Al 83 | −0.0130 0.0152 0.0000 | 4.13 | 20.977 | 12 |
| 125 | Al 83 | −0.0003 −0.0036 −0.0197 | 3.94 | 20.173 | 12 |
| 126 | Al 83 | −0.0149 −0.0133 −0.0000 | 4.77 | 23.729 | 12 |
| 127 | Al 85 | −0.0130 0.0152 0.0000 | 5.87 | 30.393 | 12 |
| 128 | Al 85 | −0.0003 −0.0036 −0.0197 | 3.84 | 18.736 | 12 |
| 129 | Al 85 | −0.0149 −0.0133 −0.0000 | 4.39 | 21.964 | 12 |
| 130 | Al 87 | −0.0130 0.0152 0.0000 | 4.39 | 21.942 | 12 |
| 131 | Al 87 | −0.0003 −0.0036 −0.0197 | 3.74 | 18.182 | 12 |
| 132 | Al 87 | −0.0149 −0.0133 −0.0000 | 6.40 | 30.045 | 12 |
| 133 | Sc 89 | −0.0130 0.0152 0.0000 | 3.14 | 16.704 | 12 |
| 134 | Sc 89 | −0.0003 −0.0036 −0.0197 | 5.53 | 23.582 | 12 |
| 135 | Sc 89 | −0.0149 −0.0133 −0.0000 | 2.51 | 12.108 | 12 |
| 136 | Y 91 | −0.0130 0.0152 0.0000 | 1.79 | 13.232 | 12 |
| 137 | Y 91 | −0.0003 −0.0036 −0.0197 | 0.99 | 15.051 | 12 |
| 138 | Y 91 | −0.0149 −0.0133 −0.0000 | 1.37 | 10.256 | 12 |
| 139 | Hg 93 | −0.0130 0.0152 0.0000 | 3.17 | 20.026 | 12 |
| 140 | Hg 93 | −0.0003 −0.0036 −0.0197 | 0.77 | 3.744 | 12 |
| 141 | Hg 93 | −0.0149 −0.0133 −0.0000 | 0.73 | 3.815 | 12 |
| 142 | Hg 95 | −0.0130 0.0152 0.0000 | 3.89 | 18.568 | 12 |
| 143 | Hg 95 | −0.0003 −0.0036 −0.0197 | 0.38 | 3.659 | 12 |
| 144 | Hg 95 | −0.0149 −0.0133 −0.0000 | 1.30 | 6.058 | 12 |
| 145 | O 1 | 0.0130 −0.0152 −0.0000 | 4.83 | 24.265 | 12 |
| 146 | O 1 | 0.0003 0.0036 0.0197 | 3.31 | 15.210 | 12 |
| 147 | O 1 | 0.0149 0.0133 0.0000 | 4.13 | 20.505 | 12 |
| 148 | O 3 | 0.0130 −0.0152 −0.0000 | 2.49 | 11.344 | 12 |
| 149 | O 3 | 0.0003 0.0036 0.0197 | 4.62 | 23.460 | 12 |
| 150 | O 3 | 0.0149 0.0133 0.0000 | 1.03 | 8.203 | 12 |
| 151 | O 5 | 0.0130 −0.0152 −0.0000 | 4.24 | 21.412 | 12 |
| 152 | O 5 | 0.0003 0.0036 0.0197 | 4.19 | 19.647 | 12 |
| 153 | O 5 | 0.0149 0.0133 0.0000 | 3.91 | 19.122 | 12 |
| 154 | O 7 | 0.0130 −0.0152 −0.0000 | 2.56 | 13.380 | 12 |
| 155 | O 7 | 0.0003 0.0036 0.0197 | 2.32 | 12.580 | 12 |
| 156 | O 7 | 0.0149 0.0133 0.0000 | 3.35 | 18.103 | 12 |
| 157 | O 9 | 0.0130 −0.0152 −0.0000 | 3.72 | 17.603 | 12 |
| 158 | O 9 | 0.0003 0.0036 0.0197 | 3.89 | 18.713 | 12 |
| 159 | O 9 | 0.0149 0.0133 0.0000 | 5.40 | 25.910 | 12 |
| 160 | O 11 | 0.0130 −0.0152 −0.0000 | 3.96 | 18.684 | 12 |
| 161 | O 11 | 0.0003 0.0036 0.0197 | 2.98 | 16.038 | 12 |
| 162 | O 11 | 0.0149 0.0133 0.0000 | 3.70 | 19.248 | 12 |
| 163 | O 13 | 0.0130 −0.0152 −0.0000 | 2.45 | 13.391 | 12 |
| 164 | O 13 | 0.0003 0.0036 0.0197 | 3.12 | 14.937 | 12 |
| 165 | O 13 | 0.0149 0.0133 0.0000 | 3.34 | 17.382 | 12 |
| 166 | O 15 | 0.0130 −0.0152 −0.0000 | 4.72 | 25.430 | 12 |
| 167 | O 15 | 0.0003 0.0036 0.0197 | 4.88 | 22.390 | 12 |
| 168 | O 15 | 0.0149 0.0133 0.0000 | 4.33 | 20.813 | 12 |
| 169 | O 17 | 0.0130 −0.0152 −0.0000 | 4.09 | 20.334 | 12 |
| 170 | O 17 | 0.0003 0.0036 0.0197 | 2.89 | 15.533 | 12 |
| 171 | O 17 | 0.0149 0.0133 0.0000 | 4.89 | 25.212 | 12 |
| 172 | O 19 | 0.0130 −0.0152 −0.0000 | 3.08 | 14.114 | 12 |
| 173 | O 19 | 0.0003 0.0036 0.0197 | 2.91 | 13.930 | 12 |
| 174 | O 19 | 0.0149 0.0133 0.0000 | 3.11 | 14.903 | 12 |
| 175 | O 21 | 0.0130 −0.0152 −0.0000 | 1.65 | 14.101 | 12 |
| 176 | O 21 | 0.0003 0.0036 0.0197 | 3.02 | 18.136 | 12 |
| 177 | O 21 | 0.0149 0.0133 0.0000 | 0.73 | 8.201 | 12 |
| 178 | O 23 | 0.0130 −0.0152 −0.0000 | 2.73 | 13.691 | 12 |
| 179 | O 23 | 0.0003 0.0036 0.0197 | 2.87 | 14.618 | 12 |
| 180 | O 23 | 0.0149 0.0133 0.0000 | 2.91 | 13.156 | 12 |
| 181 | O 25 | 0.0130 −0.0152 −0.0000 | 3.83 | 19.219 | 12 |
| 182 | O 25 | 0.0003 0.0036 0.0197 | 3.75 | 18.078 | 12 |
| 183 | O 25 | 0.0149 0.0133 0.0000 | 3.68 | 17.771 | 12 |
| 184 | O 27 | 0.0130 −0.0152 −0.0000 | 2.96 | 14.523 | 12 |
| 185 | O 27 | 0.0003 0.0036 0.0197 | 3.77 | 17.396 | 12 |
| 186 | O 27 | 0.0149 0.0133 0.0000 | 3.88 | 20.111 | 12 |
| 187 | O 29 | 0.0130 −0.0152 −0.0000 | 4.56 | 22.928 | 12 |
| 188 | O 29 | 0.0003 0.0036 0.0197 | 2.17 | 11.116 | 12 |
| 189 | O 29 | 0.0149 0.0133 0.0000 | 4.15 | 20.468 | 12 |
| 190 | O 31 | 0.0130 −0.0152 −0.0000 | 0.91 | 7.182 | 12 |
| 191 | O 31 | 0.0003 0.0036 0.0197 | 4.99 | 23.753 | 12 |
| 192 | O 31 | 0.0149 0.0133 0.0000 | 3.32 | 8.716 | 12 |
| 193 | O 33 | 0.0130 −0.0152 −0.0000 | 2.89 | 13.630 | 12 |
| 194 | O 33 | 0.0003 0.0036 0.0197 | 3.73 | 18.834 | 12 |
| 195 | O 33 | 0.0149 0.0133 0.0000 | 3.71 | 18.513 | 12 |
| 196 | O 35 | 0.0130 −0.0152 −0.0000 | 4.90 | 23.762 | 12 |
| 197 | O 35 | 0.0003 0.0036 0.0197 | 4.41 | 21.716 | 12 |
| 198 | O 35 | 0.0149 0.0133 0.0000 | 4.63 | 23.789 | 12 |
| 199 | O 37 | 0.0130 −0.0152 −0.0000 | 6.03 | 29.923 | 12 |
| 200 | O 37 | 0.0003 0.0036 0.0197 | 2.64 | 12.956 | 12 |
| 201 | O 37 | 0.0149 0.0133 0.0000 | 4.63 | 23.407 | 12 |
| 202 | O 39 | 0.0130 −0.0152 −0.0000 | 3.65 | 19.058 | 12 |
| 203 | O 39 | 0.0003 0.0036 0.0197 | 3.76 | 19.747 | 12 |
| 204 | O 39 | 0.0149 0.0133 0.0000 | 3.26 | 16.614 | 12 |
| 205 | O 41 | 0.0130 −0.0152 −0.0000 | 3.57 | 17.993 | 12 |
| 206 | O 41 | 0.0003 0.0036 0.0197 | 3.63 | 18.712 | 12 |
| 207 | O 41 | 0.0149 0.0133 0.0000 | 3.50 | 17.794 | 12 |
| 208 | O 43 | 0.0130 −0.0152 −0.0000 | 4.54 | 22.493 | 12 |
| 209 | O 43 | 0.0003 0.0036 0.0197 | 3.39 | 16.057 | 12 |
| 210 | O 43 | 0.0149 0.0133 0.0000 | 4.52 | 22.397 | 12 |
| 211 | O 45 | 0.0130 −0.0152 −0.0000 | 2.84 | 14.146 | 12 |
| 212 | O 45 | 0.0003 0.0036 0.0197 | 2.05 | 21.795 | 12 |
| 213 | O 45 | 0.0149 0.0133 0.0000 | 0.57 | 5.665 | 12 |
| 214 | O 47 | 0.0130 −0.0152 −0.0000 | 3.40 | 18.495 | 12 |
| 215 | O 47 | 0.0003 0.0036 0.0197 | 4.08 | 18.432 | 12 |
| 216 | O 47 | 0.0149 0.0133 0.0000 | 3.22 | 16.165 | 12 |
| 217 | O 49 | 0.0130 −0.0152 −0.0000 | 3.43 | 17.353 | 12 |
| 218 | O 49 | 0.0003 0.0036 0.0197 | 2.42 | 12.732 | 12 |
| 219 | O 49 | 0.0149 0.0133 0.0000 | 5.00 | 24.860 | 12 |
| 220 | O 51 | 0.0130 −0.0152 −0.0000 | 4.08 | 20.844 | 12 |
| 221 | O 51 | 0.0003 0.0036 0.0197 | 1.67 | 9.700 | 12 |
| 222 | O 51 | 0.0149 0.0133 0.0000 | 5.38 | 26.986 | 12 |
| 223 | O 53 | 0.0130 −0.0152 −0.0000 | 4.66 | 23.813 | 12 |
| 224 | O 53 | 0.0003 0.0036 0.0197 | 3.67 | 16.959 | 12 |
| 225 | O 53 | 0.0149 0.0133 0.0000 | 4.25 | 21.226 | 12 |
| 226 | O 55 | 0.0130 −0.0152 −0.0000 | 4.79 | 24.014 | 12 |
| 227 | O 55 | 0.0003 0.0036 0.0197 | 2.29 | 13.648 | 12 |
| 228 | O 55 | 0.0149 0.0133 0.0000 | 4.10 | 18.387 | 12 |
| 229 | Al 57 | 0.0130 −0.0152 −0.0000 | 4.98 | 25.436 | 12 |
| 230 | Al 57 | 0.0003 0.0036 0.0197 | 6.43 | 31.176 | 12 |
| 231 | Al 57 | 0.0149 0.0133 0.0000 | 6.32 | 31.607 | 12 |
| 232 | Al 59 | 0.0130 −0.0152 −0.0000 | 3.87 | 19.203 | 12 |
| 233 | Al 59 | 0.0003 0.0036 0.0197 | 3.18 | 16.342 | 12 |
| 234 | Al 59 | 0.0149 0.0133 0.0000 | 4.90 | 25.369 | 12 |
| 235 | Al 61 | 0.0130 −0.0152 −0.0000 | 5.11 | 25.097 | 12 |
| 236 | Al 61 | 0.0003 0.0036 0.0197 | 3.50 | 18.152 | 12 |
| 237 | Al 61 | 0.0149 0.0133 0.0000 | 4.79 | 22.971 | 12 |
| 238 | Al 63 | 0.0130 −0.0152 −0.0000 | 5.14 | 26.005 | 12 |
| 239 | Al 63 | 0.0003 0.0036 0.0197 | 3.64 | 18.726 | 12 |
| 240 | Al 63 | 0.0149 0.0133 0.0000 | 5.41 | 26.703 | 12 |
| 241 | Al 65 | 0.0130 −0.0152 −0.0000 | 4.77 | 24.261 | 12 |
| 242 | Al 65 | 0.0003 0.0036 0.0197 | 3.74 | 18.790 | 12 |
| 243 | Al 65 | 0.0149 0.0133 0.0000 | 4.74 | 23.947 | 12 |
| 244 | Al 67 | 0.0130 −0.0152 −0.0000 | 4.47 | 21.692 | 12 |
| 245 | Al 67 | 0.0003 0.0036 0.0197 | 3.66 | 18.858 | 12 |
| 246 | Al 67 | 0.0149 0.0133 0.0000 | 4.23 | 21.521 | 12 |
| 247 | Al 69 | 0.0130 −0.0152 −0.0000 | 5.07 | 26.156 | 12 |
| 248 | Al 69 | 0.0003 0.0036 0.0197 | 4.19 | 21.685 | 12 |
| 249 | Al 69 | 0.0149 0.0133 0.0000 | 4.90 | 24.727 | 12 |
| 250 | Al 71 | 0.0130 −0.0152 −0.0000 | 3.95 | 20.093 | 12 |
| 251 | Al 71 | 0.0003 0.0036 0.0197 | 2.99 | 15.011 | 12 |
| 252 | Al 71 | 0.0149 0.0133 0.0000 | 5.00 | 24.598 | 12 |
| 253 | Al 73 | 0.0130 −0.0152 −0.0000 | 5.11 | 26.168 | 12 |
| 254 | Al 73 | 0.0003 0.0036 0.0197 | 4.13 | 20.504 | 12 |
| 255 | Al 73 | 0.0149 0.0133 0.0000 | 5.03 | 24.603 | 12 |
| 256 | Al 75 | 0.0130 −0.0152 −0.0000 | 6.41 | 31.816 | 12 |
| 257 | Al 75 | 0.0003 0.0036 0.0197 | 6.18 | 28.619 | 12 |
| 258 | Al 75 | 0.0149 0.0133 0.0000 | 5.29 | 26.942 | 12 |
| 259 | Al 77 | 0.0130 −0.0152 −0.0000 | 5.95 | 29.733 | 12 |
| 260 | Al 77 | 0.0003 0.0036 0.0197 | 4.48 | 24.156 | 12 |
| 261 | Al 77 | 0.0149 0.0133 0.0000 | 5.80 | 28.877 | 12 |
| 262 | Al 79 | 0.0130 −0.0152 −0.0000 | 4.44 | 21.533 | 12 |
| 263 | Al 79 | 0.0003 0.0036 0.0197 | 3.54 | 17.433 | 12 |
| 264 | Al 79 | 0.0149 0.0133 0.0000 | 5.36 | 26.029 | 12 |
| 265 | Al 81 | 0.0130 −0.0152 −0.0000 | 7.07 | 34.562 | 12 |
| 266 | Al 81 | 0.0003 0.0036 0.0197 | 7.26 | 33.121 | 12 |
| 267 | Al 81 | 0.0149 0.0133 0.0000 | 5.06 | 25.842 | 12 |
| 268 | Al 83 | 0.0130 −0.0152 −0.0000 | 4.32 | 21.242 | 12 |
| 269 | Al 83 | 0.0003 0.0036 0.0197 | 4.02 | 19.666 | 12 |
| 270 | Al 83 | 0.0149 0.0133 0.0000 | 4.67 | 23.432 | 12 |
| 271 | Al 85 | 0.0130 −0.0152 −0.0000 | 6.47 | 31.242 | 12 |
| 272 | Al 85 | 0.0003 0.0036 0.0197 | 3.80 | 19.407 | 12 |
| 273 | Al 85 | 0.0149 0.0133 0.0000 | 4.39 | 21.873 | 12 |
| 274 | Al 87 | 0.0130 −0.0152 −0.0000 | 4.50 | 22.496 | 12 |
| 275 | Al 87 | 0.0003 0.0036 0.0197 | 3.68 | 18.947 | 12 |
| 276 | Al 87 | 0.0149 0.0133 0.0000 | 5.65 | 30.137 | 12 |
| 277 | Sc 89 | 0.0130 −0.0152 −0.0000 | 3.48 | 16.358 | 12 |
| 278 | Sc 89 | 0.0003 0.0036 0.0197 | 3.95 | 23.816 | 12 |
| 279 | Sc 89 | 0.0149 0.0133 0.0000 | 2.27 | 11.778 | 12 |
| 280 | Y 91 | 0.0130 −0.0152 −0.0000 | 3.51 | 13.212 | 12 |
| 281 | Y 91 | 0.0003 0.0036 0.0197 | 5.14 | 15.583 | 12 |
| 282 | Y 91 | 0.0149 0.0133 0.0000 | 2.69 | 10.057 | 12 |
| 283 | Hg 93 | 0.0130 −0.0152 −0.0000 | 4.78 | 19.767 | 12 |
| 284 | Hg 93 | 0.0003 0.0036 0.0197 | 0.74 | 3.765 | 12 |
| 285 | Hg 93 | 0.0149 0.0133 0.0000 | 0.78 | 3.739 | 12 |
| 286 | Hg 95 | 0.0130 −0.0152 −0.0000 | 3.50 | 18.383 | 12 |
| 287 | Hg 95 | 0.0003 0.0036 0.0197 | 1.08 | 3.647 | 12 |
| 288 | Hg 95 | 0.0149 0.0133 0.0000 | 1.11 | 5.969 | 12 |

## The run that the report quotes

```
DAV:   6    -0.110123734479E+04   -0.14517E-03   -0.32181E-03  1360   0.237E-01    0.299E-01
DAV:   7    -0.110123719623E+04    0.14856E-03   -0.60649E-04  1312   0.114E-01    0.507E-02
DAV:   8    -0.110123717005E+04    0.26180E-04   -0.11332E-04  1368   0.496E-02    0.336E-02
DAV:   9    -0.110123715222E+04    0.17837E-04   -0.40120E-05  1256   0.223E-02    0.171E-02
DAV:  10    -0.110123715753E+04   -0.53129E-05   -0.96832E-06   736   0.206E-02    0.133E-02
DAV:  11    -0.110123715011E+04    0.74191E-05   -0.20253E-06   576   0.979E-03    0.265E-03
DAV:  12    -0.110123715064E+04   -0.53471E-06   -0.12257E-06   544   0.878E-03
   1 F= -.11012372E+04 E0= -.11012372E+04  d E =-.291436E-63
```

```
  FREE ENERGIE OF THE ION-ELECTRON SYSTEM (eV)
  ---------------------------------------------------
  free  energy   TOTEN  =     -1101.23715064 eV

  energy  without entropy=    -1101.23715064  energy(sigma->0) =    -1101.23715064
 POSITION                                       TOTAL-FORCE (eV/Angst)
 -----------------------------------------------------------------------------------
    -10.72221      0.66224     -8.45408         0.012002      0.004742     -0.009165
     -3.45952      0.65969     -8.44732        -0.003382     -0.000718     -0.011964
     -1.47603     -1.80647     -5.65401         0.023784      0.035456      0.004917
     -8.73872     -1.80392     -5.66077         0.013588      0.026646      0.000523
     -1.90725     -1.61719     -0.91186        -0.004056     -0.004051     -0.013704
     -9.16994     -1.61463     -0.91862        -0.002682     -0.003522     -0.013008
     -6.54950      6.01453     -2.91276         0.015449      0.003421     -0.003604
     -7.53209     -1.34310     -2.92191         0.014770      0.004186      0.004325
     -2.98597     -2.05432     -8.29298        -0.013580     -0.002824     -0.003378
    -10.24866     -2.05177     -8.29974        -0.000635     -0.006095      0.000576
     -7.01169     -3.99819     -2.84717        -0.002700      0.015015     -0.001048
     -6.02909      3.35945     -2.83802        -0.000076      0.013790      0.003563
     -6.41396     -2.47904     -0.79499         0.013944      0.000455     -0.006882
     -5.43136      4.87860     -0.78585         0.013923     -0.006791     -0.009265
    -12.75570     -1.21074     -8.42577        -0.100373      0.137267      0.139632
     -5.49302     -1.21329     -8.41900         0.004534     -0.016534     -0.013132
     -5.02837     -3.95286     -8.42672         0.008366      0.005642      0.011999
    -12.29105     -3.95031     -8.43349         0.010013     -0.007295      0.016485
     -3.83537     -3.39449     -0.98640        -0.010882      0.008578     -0.007744
    -11.09806     -3.39194     -0.99317        -0.015876      0.005303     -0.008552
    -10.28736      0.86265     -5.26946         0.066447     -0.018436      0.029184
     -3.02467      0.86010     -5.26269         0.075604     -0.009770      0.028698
     -4.33293     -0.72336     -0.82936        -0.010990     -0.008385      0.002894
    -11.59562     -0.72081     -0.83612        -0.007403     -0.017034     -0.004418
     -8.50995      4.18612     -2.93388        -0.000930     -0.004889     -0.011469
     -9.49255     -3.17152     -2.94302        -0.003506     -0.004994     -0.014598
     -7.61371      2.95142     -0.84786         0.004591      0.007201     -0.016899
     -8.59630     -4.40622     -0.85701        -0.002731      0.011914     -0.024709
     -6.62653      4.37798     -7.92995        -0.009111     -0.015331      0.014213
     -7.60913     -2.97965     -7.93909        -0.002139     -0.003417      0.008834
     -7.48530      2.53699     -5.69311        -0.041954     -0.069655      0.002872
     -8.46790     -4.82064     -5.70226        -0.041228     -0.084052     -0.000933
     -5.87107     -5.08342     -0.84263         0.001601      0.016042     -0.013795
     -4.88848      2.27422     -0.83348        -0.005056      0.006163     -0.000143
    -10.59132      2.44049     -3.03930         0.002869      0.006177     -0.010288
     -3.32863      2.43794     -3.03254         0.000549      0.007051     -0.010233
     -6.99995     -5.74287     -7.99468        -0.013845     -0.018879      0.049880
     -6.01736      1.61476     -7.98553        -0.000681     -0.000801      0.002125
     -7.97611      1.39926     -2.83789         0.007939     -0.004704      0.007001
     -8.95871     -5.95838     -2.84703         0.004875     -0.007298     -0.001857
     -9.46123      1.26217     -0.77291         0.006000      0.001547      0.002967
     -2.19855      1.25962     -0.76615        -0.000896      0.001027      0.002699
     -8.72148      2.50321     -8.26570         0.003223      0.000538     -0.004344
     -9.70407     -4.85442     -8.27485         0.000034      0.004829     -0.001475
    -13.47507     -0.27523     -5.79726         0.035320     -0.004410      0.471038
     -6.21239     -0.27778     -5.79049         0.020471      0.019807      0.114274
    -14.12099      0.10191     -0.93790         0.006086     -0.016885     -0.033144
     -6.85830      0.09936     -0.93113         0.011565     -0.010234     -0.017988
    -12.68032      0.61793     -3.03976         0.003355     -0.006923     -0.007249
     -5.41763      0.61538     -3.03300         0.004389     -0.003911      0.003000
     -8.09885     -0.16331     -7.83461         0.009743     -0.006442      0.019101
     -9.08145     -7.52095     -7.84376         0.044264      0.000505      0.070576
     -4.88633     -2.17278     -2.97820         0.005700     -0.003407     -0.015337
    -12.14901     -2.17023     -2.98497         0.003722     -0.004549     -0.019862
     -9.95660     -0.36043     -2.99215        -0.016876     -0.014652      0.019635
     -2.69391     -0.36298     -2.98539        -0.014919     -0.013071      0.017942
     -1.53446     -1.73932     -7.40529         0.009191      0.005703     -0.031558
     -8.79715     -1.73677     -7.41206        -0.000580     -0.002320     -0.018994
    -11.22805     -0.83489     -9.41487        -0.034323      0.014161      0.021986
     -3.96537     -0.83744     -9.40810         0.007393      0.007870      0.001829
     -7.01731      4.53019     -1.66870        -0.009276     -0.003560      0.013175
     -7.99990     -2.82745     -1.67785        -0.008993     -0.008320      0.014945
     -5.34424     -3.75478     -2.16417        -0.003103     -0.011001      0.012450
     -4.36165      3.60285     -2.15502        -0.001225     -0.004116      0.009195
     -3.40008     -3.58237     -9.13730         0.004382     -0.000740      0.002453
    -10.66276     -3.57982     -9.14407         0.002150      0.005123      0.001614
     -6.19530     -2.71482     -9.13223        -0.003312      0.006124      0.003229
    -13.45799     -2.71227     -9.13899        -0.000210      0.052694      0.021661
     -9.09284      2.63787     -2.05965         0.003357     -0.006440      0.009501
    -10.07543     -4.71977     -2.06880         0.010755     -0.004017      0.014348
     -7.36390     -5.60470     -1.84765         0.002629     -0.004501      0.029089
     -6.38130      1.75294     -1.83851        -0.002270     -0.005719      0.005637
     -5.60567     -5.50167     -9.12472        -0.013859     -0.033464      0.003781
     -4.62308      1.85597     -9.11558         0.001776     -0.005953      0.001299
     -7.20091      2.77107     -7.42003        -0.000515      0.009862     -0.032703
     -8.18350     -4.58656     -7.42917         0.000543      0.014669     -0.048503
    -11.04974      0.85965     -3.67044         0.004665      0.005063      0.031173
     -3.78705      0.85710     -3.66367        -0.004159      0.000088      0.026968
     -8.56076     -0.05398     -1.74821        -0.011279      0.000855      0.002084
     -1.29807     -0.05653     -1.74144        -0.003767      0.002913      0.008831
     -7.31725     -7.38248     -7.49297         0.078058     -0.095454     -0.693345
     -6.33499     -0.02840     -7.50350        -0.003088      0.010939     -0.040528
     -9.01535      0.86260     -9.02168        -0.008420      0.003608     -0.004436
     -9.99794     -6.49504     -9.03083         0.020415     -0.004777      0.000763
     -5.89049     -0.91722     -2.20038        -0.008144      0.006655      0.003797
    -13.15317     -0.91467     -2.20715        -0.008235      0.013193      0.015747
     -3.31592     -1.85349     -2.17582         0.011085      0.011651      0.004014
    -10.57861     -1.85094     -2.18258         0.013024      0.016506      0.006945
     -7.22090      4.06830     -4.46282        -0.005775      0.003610      0.043314
     -8.20350     -3.28933     -4.47197        -0.000036      0.016286      0.047193
     -8.13837      0.24553     -4.78946        -0.051723      0.010215     -0.104238
     -9.12096     -7.11210     -4.79861        -0.095296      0.015956     -0.068361
     -5.08901     -2.09847     -5.71860        -0.029280      0.029901     -0.004527
    -12.35169     -2.09592     -5.72537        -0.003461     -0.005920     -0.005143
     -4.32929     -4.51819     -5.90761         0.010443     -0.001033     -0.020173
    -11.59198     -4.51564     -5.91438         0.008253     -0.009656     -0.023286
 -----------------------------------------------------------------------------------
    total drift:                                0.000058      0.000852      0.010880
```

## Frequencies at the wave vectors that the supercell holds, in THz

(0.500, 0.500, 0.000): 0.65 1.26 1.62 1.71 2.00 2.75 3.10 3.73 4.00 4.17 4.60 4.73 4.85 5.20 5.28 5.55 5.77 5.84 5.93 5.98 6.25 6.37 6.47 6.56 6.89 7.08 7.23 7.57 7.60 7.72 7.88 8.02 8.16 8.26 8.54 8.70 8.86 8.89 8.97 9.06 9.26 9.38 9.41 9.67 9.85 9.91 10.01 10.21 10.29 10.52 10.64 10.71 10.92 11.02 11.14 11.30 11.47 11.57 11.65 11.73 11.82 12.05 12.20 12.29 12.46 12.54 12.78 12.84 13.20 13.26 13.47 13.68 13.89 13.96 14.02 14.27 14.32 14.48 14.63 14.78 14.87 14.94 15.10 15.36 15.44 15.62 15.86 15.99 16.13 16.30 16.45 16.67 16.93 17.06 17.10 17.29 17.49 17.56 17.73 17.94 18.25 18.38 18.45 18.57 18.59 19.05 19.13 19.25 19.32 19.50 19.73 19.96 19.97 20.10 20.19 20.25 20.57 20.69 20.86 21.09 21.33 21.49 21.56 21.77 21.92 22.02 22.07 22.41 22.59 22.70 23.10 23.19 23.56 23.98 24.10 24.35 24.70 25.09 25.30 25.59 25.89 26.25 26.71 27.82

Further known sources of error: the phonons' missing dipole–dipole term.
